# Local structure and the atoms' vibrations: YbVPSe2NO13, polymorph S15

The nominal charges in YbVPSe2NO13 are Yb +3, V +5, P +5, Se +4, N +5 and O -2.

Local structure and the atoms' vibrations of polymorph S15: near contacts, from the learned potential's harmonic phonons
| Pair | Contacts in the primitive cell | Mean length (Å) | Static variance (Å²) | Thermal σ² at 20 K (Å²) | At 300 K | Range of lengths (Å) | Range of σ² at 300 K |
| --- | --- | --- | --- | --- | --- | --- | --- |
| N–O | 3 | 1.250 | 0.0007 | 0.0017 | 0.0018 | 1.214 to 1.274 | 0.0015 to 0.0019 |
| P–O | 4 | 1.534 | 0.0013 | 0.0016 | 0.0017 | 1.495 to 1.591 | 0.0014 to 0.0020 |
| V–O | 1 | 1.573 | 0.0000 | 0.0013 | 0.0014 | 1.573 to 1.573 | 0.0014 to 0.0014 |
| Se–O | 6 | 1.718 | 0.0037 | 0.0018 | 0.0021 | 1.652 to 1.820 | 0.0016 to 0.0028 |
| Yb–O | 9 | 2.441 | 0.0265 | 0.0047 | 0.0179 | 2.219 to 2.708 | 0.0049 to 0.0527 |

The atoms' vibrations in S15, where β is the reduced partition function ratio for a nominal isotope one unit heavier than the element's mean mass
| Element | Kinetic energy at 300 K (meV) | Mean force constant (N/m) | 1000 ln β per mass unit at 300 K | At 600 K |
| --- | --- | --- | --- | --- |
| N | 96.43 | 984 | 148.61 | 49.08 |
| O | 59.09 | 325 | 46.23 | 13.53 |
| P | 69.77 | 996 | 37.49 | 11.27 |
| V | 51.22 | 602 | 9.27 | 2.62 |
| Se | 46.47 | 553 | 3.72 | 1.03 |
| Yb | 40.00 | 174 | 0.27 | 0.07 |

Limits and warnings
The motion is harmonic, so the peaks are symmetric. These values have no error bar of their own.
With the force constants interpolated between the supercell's own wave vectors, S15 has imaginary modes down to 0.17i THz, which are left out of any sum that meets them. At q = (0, −1/11, 1/11) in the conventional cell's reciprocal axes, interpolation gives 0.17i THz, and a supercell that holds that wave vector gives 0.28 THz. So that mode is an artefact of the interpolation.
The potential has no spins, so magnetic order, its heat capacity and its coupling to the lattice are left out.
For Yb in S15 59% of the rms force isn't harmonic at 300 K, so that element's motion is rough from there.
No separate long-range electric term is added to the phonons, so the splitting of longitudinal from transverse optical modes is missing at Γ and rough near it.
The list of V–O contacts stops at a gap after 1.573 Å. The next, at 1.852 Å, is still a close one, so the count doesn't give the coordination number.

Wall time and hardware
The phonons, the pair distributions and the neutron spectra together, in the learned potential, for S15 (19 atoms in the cell): 34 s on one H100 and 20 CPU cores, both shared with up to five other calculations.
